# Phonons of Al2O3 in DFT: Ce3Sc5Al8O24

Calculated with VASP (r²SCAN+rVV10) and phonopy.

## The displacements

| Run | Atom | Displacement (Å) | Energy above the undisplaced cell (meV) | Restoring force over displacement (eV/Å²) | Electronic steps |
| --- | --- | --- | --- | --- | --- |
| 1 | O 1 | −0.0100 0.0173 0.0000 | 4.04 | 20.618 | 11 |
| 2 | O 1 | −0.0093 −0.0054 −0.0169 | 3.02 | 15.235 | 11 |
| 3 | Al 49 | −0.0093 −0.0054 −0.0169 | 4.14 | 20.800 | 11 |
| 4 | O 1 | 0.0100 −0.0173 0.0000 | 4.47 | 19.907 | 11 |
| 5 | O 1 | 0.0093 0.0054 0.0169 | 3.57 | 15.776 | 11 |
| 6 | Al 49 | 0.0093 0.0054 0.0169 | 4.60 | 20.971 | 11 |

## The run that the report quotes

```
DAV:   5    -0.760441238942E+03   -0.12640E-02   -0.59388E-03   768   0.279E-01    0.112E-01
DAV:   6    -0.760441275884E+03   -0.36942E-04   -0.38315E-04   832   0.695E-02    0.132E-01
DAV:   7    -0.760441577291E+03   -0.30141E-03   -0.18813E-05   704   0.179E-02    0.258E-02
DAV:   8    -0.760441563120E+03    0.14171E-04   -0.21205E-05   776   0.209E-02    0.196E-02
DAV:   9    -0.760441576671E+03   -0.13551E-04   -0.13647E-06   408   0.101E-02    0.615E-03
DAV:  10    -0.760441583663E+03   -0.69916E-05   -0.12725E-06   408   0.706E-03    0.195E-03
DAV:  11    -0.760441583495E+03    0.16779E-06   -0.41240E-07   408   0.295E-03
   1 F= -.76044158E+03 E0= -.76044158E+03  d E =-.709608E-14
```

```
  FREE ENERGIE OF THE ION-ELECTRON SYSTEM (eV)
  ---------------------------------------------------
  free  energy   TOTEN  =      -760.44158349 eV

  energy  without entropy=     -760.44158349  energy(sigma->0) =     -760.44158349
 POSITION                                       TOTAL-FORCE (eV/Angst)
 -----------------------------------------------------------------------------------
     -1.46502      5.50183     -5.40147         0.176610     -0.358960      0.114764
     -6.20474      5.48451     -5.40147        -0.033815     -0.004378      0.000880
      0.91984      1.37113     -5.40147        -0.032232      0.009295     -0.000605
     -3.82988      1.37113     -5.40147        -0.020425      0.002470     -0.000171
      0.91984      6.85564     -1.08029        -0.025026     -0.003096     -0.000736
     -3.82988      6.85564     -1.08029        -0.028340     -0.001221      0.003943
      3.29470      2.74225     -1.08029        -0.027475      0.001650     -0.000444
     -1.45502      2.74225     -1.08029        -0.024627      0.005964     -0.008893
     -3.10237      5.59555     -7.56205        -0.022382     -0.029720     -0.019700
     -7.85209      5.59555     -7.56205        -0.015870     -0.026991      0.003415
     -0.72751      1.48217     -7.56205        -0.014777     -0.017524      0.002605
     -5.47723      1.48217     -7.56205        -0.011142     -0.019321     -0.002490
     -0.72751      6.96668     -3.24088        -0.003915     -0.019145      0.015233
     -5.47723      6.96668     -3.24088        -0.016664     -0.022504      0.003080
      1.64735      2.85330     -3.24088        -0.016836     -0.018690     -0.002939
     -3.10237      2.85330     -3.24088        -0.007268     -0.022015     -0.003295
      3.10237      2.63121     -5.40147         0.007010      0.032750      0.001090
     -1.64735      2.63121     -5.40147         0.021715      0.056065      0.000017
      5.47723     -1.48217     -5.40147         0.022452      0.010317      0.000380
      0.72751     -1.48217     -5.40147        -0.019462      0.033038      0.002371
      5.47723      4.00234     -1.08029         0.012318      0.023417      0.000679
      0.72751      4.00234     -1.08029         0.012306      0.023165     -0.003994
      7.85209     -0.11104     -1.08029         0.014982      0.020400     -0.001956
      3.10237     -0.11104     -1.08029         0.011664      0.022744      0.001822
      0.72751      4.22442     -5.40147        -0.061855      0.009574     -0.003486
     -4.02221      4.22442     -5.40147         0.013157     -0.032737      0.000346
      3.10237      0.11104     -5.40147         0.013052      0.014905      0.000164
     -1.64735      0.11104     -5.40147         0.010542     -0.014223      0.000578
      3.10237      5.59555     -1.08029         0.014296     -0.022513      0.002555
     -1.64735      5.59555     -1.08029         0.013977     -0.025434     -0.000660
      5.47723      1.48217     -1.08029         0.012484     -0.021456     -0.002690
      0.72751      1.48217     -1.08029         0.014304     -0.021712     -0.002301
     -0.72751      4.00234     -7.56205        -0.016308      0.035264      0.029046
     -5.47723      4.00234     -7.56205        -0.015065      0.021624     -0.000196
      1.64735     -0.11104     -7.56205        -0.017232      0.028305     -0.005488
     -3.10237     -0.11104     -7.56205        -0.011770      0.023895      0.000356
      1.64735      5.37347     -3.24088        -0.017227      0.018403     -0.004287
     -3.10237      5.37347     -3.24088        -0.016207      0.013897      0.014655
      4.02221      1.26008     -3.24088        -0.011757      0.026237      0.002381
     -0.72751      1.26008     -3.24088        -0.015087      0.027963     -0.002108
      1.45502      2.74225     -7.56205         0.022621      0.003920      0.002826
     -3.29470      2.74225     -7.56205         0.030218     -0.001339      0.001390
      3.82988     -1.37113     -7.56205         0.039124      0.011427     -0.028852
     -0.91984     -1.37113     -7.56205         0.022012      0.000890     -0.001650
      3.82988      4.11338     -3.24088         0.024068     -0.000249      0.000336
     -0.91984      4.11338     -3.24088         0.023624      0.020406     -0.044234
      6.20474      0.00000     -3.24088         0.028338      0.000620     -0.001078
      1.45502      0.00000     -3.24088         0.023521      0.002484      0.003570
      0.00000      5.48451     -6.72187        -0.024730      0.043772     -0.019789
     -4.74972      5.48451     -6.72187         0.011122      0.007601     -0.011427
      2.37487      1.37113     -6.72187         0.005715     -0.013008     -0.008054
     -2.37486      1.37113     -6.72187        -0.005737     -0.007616     -0.019874
      2.37487      6.85563     -2.40070         0.000773      0.003951     -0.013025
     -2.37486      6.85563     -2.40070         0.001137      0.000682     -0.022671
      4.74973      2.74225     -2.40070        -0.001404     -0.002082     -0.012790
      0.00000      2.74225     -2.40070         0.005258     -0.010618     -0.005515
     -2.37486      4.11338     -8.40224        -0.010873      0.009620      0.011943
     -7.12459      4.11338     -8.40224         0.003673      0.001245      0.011122
     -0.00000      0.00000     -8.40224         0.004437     -0.004472      0.015643
     -4.74972      0.00000     -8.40224        -0.005245     -0.007098      0.019880
     -0.00000      5.48451     -4.08106        -0.014409      0.043998      0.016642
     -4.74972      5.48451     -4.08106         0.008613      0.007513      0.008081
      2.37486      1.37113     -4.08106         0.006333     -0.012159      0.007158
     -2.37486      1.37113     -4.08106        -0.005327     -0.008573      0.019729
      2.37487      4.11338     -4.56128         0.018255      0.000467     -0.005932
     -2.37486      4.11338     -4.56128        -0.010902      0.068255     -0.033948
      4.74973     -0.00000     -4.56128        -0.015656     -0.003556     -0.017627
      0.00000     -0.00000     -4.56128         0.007538     -0.012476     -0.019103
      4.74973      5.48451     -0.24011         0.003596     -0.004924     -0.020547
      0.00000      5.48451     -0.24011        -0.001220      0.001998     -0.012050
      7.12459      1.37113     -0.24011         0.000692     -0.003032     -0.002936
      2.37486      1.37113     -0.24011         0.001308      0.000072     -0.014219
     -0.00000      2.74226     -6.24165         0.006753     -0.021521      0.003609
     -4.74972      2.74226     -6.24165        -0.001864      0.000299      0.013723
      2.37486     -1.37113     -6.24165        -0.064637      0.102308     -0.028011
     -2.37486     -1.37113     -6.24165         0.003294      0.001238      0.012763
      2.37486      4.11338     -1.92048         0.002774     -0.001271      0.015606
     -2.37486      4.11338     -1.92048        -0.010719      0.003785      0.019770
      4.74972      0.00000     -1.92048        -0.001394     -0.001463      0.012590
     -0.00000      0.00000     -1.92048         0.001216     -0.000793      0.013032
 -----------------------------------------------------------------------------------
    total drift:                                0.000182     -0.000025      0.000023
```

## Frequencies at the wave vectors that the supercell holds, in THz

(0.500, 0.000, 0.000): 6.75 7.90 8.57 9.30 10.11 10.61 10.85 11.03 11.18 11.77 11.94 13.20 13.34 13.68 14.49 14.77 15.06 16.53 16.84 17.14 18.64 19.00 19.28 20.15 20.21 21.59 22.89 23.18 23.34 24.67

(0.000, 0.000, 0.500): 6.83 6.83 6.83 6.83 9.92 9.92 12.13 12.13 12.87 12.87 12.87 12.87 15.51 15.51 15.51 15.51 16.34 16.34 16.36 16.36 16.36 16.36 20.32 20.32 21.23 21.23 21.23 21.23 25.39 25.39

(0.000, 0.500, 0.000): 7.07 7.07 7.53 7.53 9.54 9.54 11.39 11.39 12.38 12.38 13.46 13.46 13.95 13.95 15.18 15.18 16.01 16.01 16.56 16.56 17.81 17.81 19.15 19.15 20.13 20.13 22.99 22.99 25.16 25.16

Further known sources of error: the mesh of k-points or wave vectors.
